# A shear to the peak of the stress for S1: RbYbAu3

Its self-consistent runs, the preliminary ones and those for corrections included. Energies and band edges depend on the cutoff and k-points, and different programs and functionals share no zero
| Program | Functional | Cutoff (eV) | Cell | Å³/atom | k-points | Energy (eV) | Pressure (GPa) | Largest force (eV/Å) |
| --- | --- | --- | --- | --- | --- | --- | --- | --- |
| Our DFT code | r2scan+rvv10 | 500 | Rb2Yb2Au6 | 25.342 | 36 | −113127.60247 | −0.014 | 0.0093 |
| Our DFT code | r2scan+rvv10 | 500 | Rb2Yb2Au6 | 25.342 | 80 | −113127.60184 | −0.007 | 0.0286 |
| Our DFT code | r2scan+rvv10 | 500 | Rb2Yb2Au6 | 25.342 | 86 | −113127.61202 | 0.002 | 0.0011 |
| Our DFT code | r2scan+rvv10 | 500 | Rb2Yb2Au6 | 25.596 | 86 | −113127.60426 | −0.647 | 0.0007 |
| Our DFT code | r2scan+rvv10 | 500 | Rb2Yb2Au6 | 25.596 | 86 | −113127.60300 | −0.627 | 0.0020 |
| Our DFT code | r2scan+rvv10 | 500 | Rb2Yb2Au6 | 25.596 | 86 | −113127.60689 | −0.387 | 0.0008 |
| Our DFT code | r2scan+rvv10 | 500 | Rb2Yb2Au6 | 25.344 | 86 | −113127.61212 | −0.002 | 0.0008 |
| Our DFT code | r2scan+rvv10 | 500 | Rb2Yb2Au6 | 25.344 | 86 | −113127.61211 | −0.000 | 0.0008 |
| Our DFT code | r2scan+rvv10 | 500 | Rb2Yb2Au6 | 25.349 | 86 | −113127.59380 | 0.045 | 0.0009 |
| Our DFT code | r2scan+rvv10 | 500 | Rb2Yb2Au6 | 25.372 | 86 | −113127.59417 | 0.005 | 0.0014 |
| Our DFT code | r2scan+rvv10 | 500 | Rb2Yb2Au6 | 25.375 | 86 | −113127.59415 | 0.000 | 0.0008 |
| Our DFT code | r2scan+rvv10 | 500 | Rb2Yb2Au6 | 25.416 | 86 | −113127.53952 | 0.090 | 0.0003 |
| Our DFT code | r2scan+rvv10 | 500 | Rb2Yb2Au6 | 25.474 | 86 | −113127.53966 | −0.003 | 0.0017 |
| Our DFT code | r2scan+rvv10 | 500 | Rb2Yb2Au6 | 25.573 | 86 | −113127.46026 | 0.077 | 0.0002 |
| Our DFT code | r2scan+rvv10 | 500 | Rb2Yb2Au6 | 25.622 | 86 | −113127.46048 | 0.001 | 0.0017 |
| Our DFT code | r2scan+rvv10 | 500 | Rb2Yb2Au6 | 25.769 | 86 | −113127.37247 | 0.053 | 0.0003 |
| Our DFT code | r2scan+rvv10 | 500 | Rb2Yb2Au6 | 25.802 | 86 | −113127.37272 | −0.001 | 0.0012 |
| Our DFT code | r2scan+rvv10 | 500 | Rb2Yb2Au6 | 25.982 | 86 | −113127.29320 | −0.003 | 0.0006 |
| Our DFT code | r2scan+rvv10 | 500 | Rb2Yb2Au6 | 25.975 | 86 | −113127.29352 | 0.000 | 0.0007 |
